# Local structure and the atoms' vibrations: Ca3Cr2Ga2O3F18, polymorph S16

The nominal charges in Ca3Cr2Ga2O3F18 are Ca +2, Cr +6, Ga +3, O -2 and F -1.

Local structure and the atoms' vibrations of polymorph S16: near contacts, from the learned potential's harmonic phonons
| Pair | Contacts in the primitive cell | Mean length (Å) | Static variance (Å²) | Thermal σ² at 20 K (Å²) | At 300 K | Range of lengths (Å) | Range of σ² at 300 K |
| --- | --- | --- | --- | --- | --- | --- | --- |
| O–O | 1 | 1.206 | 0.0000 | 0.0013 | 0.0013 | 1.206 to 1.206 | 0.0013 to 0.0013 |
| Cr–O | 1 | 1.545 | 0.0000 | 0.0014 | 0.0014 | 1.545 to 1.545 | 0.0014 to 0.0014 |
| Ca–F | 22 | 2.349 | 0.0091 | 0.0047 | 0.0098 | 2.196 to 2.560 | 0.0051 to 0.0210 |
| Cr–F | 11 | 1.897 | 0.0047 | 0.0024 | 0.0032 | 1.789 to 2.045 | 0.0022 to 0.0060 |
| Ga–F | 12 | 1.896 | 0.0037 | 0.0026 | 0.0037 | 1.806 to 1.995 | 0.0023 to 0.0057 |

The atoms' vibrations in S16, where β is the reduced partition function ratio for a nominal isotope one unit heavier than the element's mean mass
| Element | Kinetic energy at 300 K (meV) | Mean force constant (N/m) | 1000 ln β per mass unit at 300 K | At 600 K |
| --- | --- | --- | --- | --- |
| O | 57.34 | 369 | 42.23 | 14.05 |
| F | 47.62 | 144 | 17.10 | 4.53 |
| Ca | 43.05 | 141 | 4.02 | 1.03 |
| Cr | 51.59 | 609 | 9.35 | 2.59 |
| Ga | 45.18 | 380 | 3.50 | 0.92 |

Limits and warnings
The motion is harmonic, so the peaks are symmetric. These values have no error bar of their own.
The potential has no spins, so magnetic order, its heat capacity and its coupling to the lattice are left out.
In S16 64% of the rms force at 300 K isn't harmonic, so its values at that temperature and above are rough.
For O in S16 54% of the rms force isn't harmonic at 100 K, so that element's motion is rough from there.
No separate long-range electric term is added to the phonons, so the splitting of longitudinal from transverse optical modes is missing at Γ and rough near it.

Wall time and hardware
The phonons, the pair distributions and the neutron spectra together, in the learned potential, for S16 (28 atoms in the cell): 44 s on one H100 and 20 CPU cores, both shared with up to five other calculations.
